# Inelastic neutron scattering: ScTl8FeBr12Cl2, polymorph S1031

The nominal charges in ScTl8FeBr12Cl2 are Sc +3, Tl +1, Fe +3, Br -1 and Cl -1.

Inelastic neutron scattering of polymorph S1031: peaks of a powder's coherent one-phonon spectrum at 20 K, from the learned potential's phonons, averaged over Q from 2 to 10 1/Å
A peak is a bin, 0.52 meV wide, that stands over three combined standard errors above the dip between it and any higher one. The search starts after the first bin that lies wholly above 0.1 THz, and at most the ten highest are listed.
| Energy (meV) | THz | S (fm² per meV and atom) | Standard error of S over ten batches of directions |
| --- | --- | --- | --- |
| 3.3 | 0.81 | 1.1230 | ±0.0096 |
| 7.5 | 1.81 | 0.4629 | ±0.0052 |
| 11.1 | 2.68 | 0.2719 | ±0.0053 |
| 13.7 | 3.30 | 0.1922 | ±0.0040 |
| 14.7 | 3.55 | 0.2161 | ±0.0022 |
| 16.2 | 3.92 | 0.1759 | ±0.0033 |
| 19.8 | 4.80 | 0.1216 | ±0.0039 |
| 20.9 | 5.05 | 0.1742 | ±0.0039 |
| 24.5 | 5.92 | 0.0975 | ±0.0029 |
| 39.4 | 9.53 | 0.1445 | ±0.0032 |

Limits and warnings
The bars cover the sampling alone. Incoherent scattering, absorption, scattering by several phonons and the modes' widths are left out, as is which Q and E an instrument can reach.
With the force constants interpolated between the supercell's own wave vectors, S1031 has imaginary modes down to 0.10i THz, which are left out of any sum that meets them. At q = (−1/11, −1/11, −1/11) in the conventional cell's reciprocal axes, interpolation gives 0.10i THz, and a supercell that holds that wave vector gives 0.18 THz. So that mode is an artefact of the interpolation.
In S1031 54% of the rms force at 600 K isn't harmonic, so its values at that temperature and above are rough.
For Tl in S1031 47% of the rms force isn't harmonic at 300 K, so that element's motion is rough from there.
No separate long-range electric term is added to the phonons, so the splitting of longitudinal from transverse optical modes is missing at Γ and rough near it.
The potential has no spins, and magnetic scattering is left out.

Wall time and hardware
The phonons, the pair distributions and the neutron spectra together, in the learned potential, for S1031 (24 atoms in the cell): 9 s on one H100 and 20 CPU cores, both shared with up to five other calculations.
